# Phonons of VS2 in DFT: Mg5V4SeS12

Calculated with VASP (r²SCAN+rVV10) and phonopy.

## The displacements

| Run | Atom | Displacement (Å) | Energy above the undisplaced cell (meV) | Restoring force over displacement (eV/Å²) | Electronic steps |
| --- | --- | --- | --- | --- | --- |
| 1 | V 1 | 0.0116 −0.0067 0.0148 | 3.04 | 15.127 | 28 |
| 2 | S 25 | 0.0116 −0.0067 0.0148 | 1.79 | 10.641 | 28 |
| 3 | V 1 | −0.0116 0.0067 −0.0148 | 3.05 | 15.204 | 29 |
| 4 | S 25 | −0.0116 0.0067 −0.0148 | 2.55 | 11.080 | 29 |

## The run that the report quotes

```
DAV:  23    -0.830953667543E+03    0.84834E-04   -0.64382E-04 26376   0.947E-02    0.133E-01
DAV:  24    -0.830953677886E+03   -0.10343E-04   -0.30029E-04 25424   0.550E-02    0.819E-02
DAV:  25    -0.830953683232E+03   -0.53453E-05   -0.14788E-04 26832   0.400E-02    0.323E-02
DAV:  26    -0.830953662291E+03    0.20941E-04   -0.41831E-05 21288   0.450E-02    0.260E-02
DAV:  27    -0.830953657152E+03    0.51384E-05   -0.12049E-05 14720   0.172E-02    0.134E-02
DAV:  28    -0.830953654825E+03    0.23275E-05   -0.45507E-06 12312   0.187E-02    0.120E-02
DAV:  29    -0.830953653915E+03    0.91014E-06   -0.18940E-05 16592   0.154E-02
   1 F= -.83095365E+03 E0= -.83093256E+03  d E =-.421823E-01  mag=    23.4779
```

```
  FREE ENERGIE OF THE ION-ELECTRON SYSTEM (eV)
  ---------------------------------------------------
  free  energy   TOTEN  =      -830.95365391 eV

  energy  without entropy=     -830.91147163  energy(sigma->0) =     -830.93256277
 POSITION                                       TOTAL-FORCE (eV/Angst)
 -----------------------------------------------------------------------------------
      0.00000      1.83408     10.57038        -0.014714      0.008495      0.006260
      3.17671      1.83408     10.57038        -0.047915     -0.010098     -0.047685
      6.35343      1.83408     10.57038        -0.000407     -0.000549      0.015367
      0.00000      7.33630     10.57038        -0.000584      0.000085      0.015260
      7.94178     -0.91704     10.57038         0.001092      0.000939      0.016220
      1.58836      4.58519     10.57038         0.002329     -0.001071      0.014765
      4.76507      4.58519     10.57038        -0.000365      0.000463      0.015260
      7.94178      4.58519     10.57038         0.002092     -0.001481      0.014765
      3.17671      7.33630     10.57038         0.000272      0.000627      0.015367
      6.35343     -3.66815     10.57038        -0.000268     -0.001415      0.016220
      1.58836     -0.91704     10.57038        -0.015212      0.046544     -0.047685
      4.76507     -0.91704     10.57038        -0.002295      0.001325      0.014296
      1.58836      0.91704      4.50847        -0.000185      0.000107      0.017306
      4.76507      0.91704      4.50847        -0.000089      0.000090      0.016223
      7.94178      0.91704      4.50847        -0.000066      0.000005      0.016329
      1.58836      6.41927      4.50847        -0.000017     -0.000069      0.016410
      0.00000      3.66815      4.50847         0.000096     -0.000097      0.016128
      3.17671      3.66815      4.50847        -0.000109     -0.000006      0.016155
      6.35343      3.66815      4.50847         0.000051      0.000050      0.016410
      0.00000      9.17038      4.50847        -0.000049      0.000098      0.016155
      4.76507      6.41927      4.50847        -0.000037      0.000055      0.016329
      7.94178     -4.58519      4.50847         0.000132     -0.000034      0.016128
      3.17671     -1.83408      4.50847        -0.000122      0.000032      0.016223
      6.35343     -1.83408      4.50847        -0.000119      0.000069      0.016298
      0.00000      1.83408      7.61537        -0.064410      0.037187     -0.103691
      3.17671      1.83408      7.61537        -0.003457      0.015213     -0.044463
      6.35343      1.83408      7.61537        -0.000477      0.001125     -0.016534
      0.00000      7.33630      7.61537         0.000860     -0.000676     -0.016406
      7.94178     -0.91704      7.61537        -0.000327      0.000076     -0.017407
      1.58836      4.58519      7.61537         0.002290      0.002176     -0.017891
      4.76507      4.58519      7.61537         0.001015     -0.000407     -0.016406
      7.94178      4.58519      7.61537        -0.000739     -0.003071     -0.017891
      3.17671      7.33630      7.61537        -0.001213     -0.000149     -0.016534
      6.35343     -3.66815      7.61537        -0.000230      0.000245     -0.017407
      1.58836     -0.91704      7.61537        -0.014903     -0.004612     -0.044463
      4.76507     -0.91704      7.61537         0.000376     -0.000217     -0.017482
      1.58836      0.91704      1.55345        -0.000174      0.000100     -0.015289
      4.76507      0.91704      1.55345         0.000075      0.000122     -0.016563
      7.94178      0.91704      1.55345        -0.000061     -0.000005     -0.016331
      1.58836      6.41927      1.55345        -0.000009      0.000107     -0.016310
      0.00000      3.66815      1.55345        -0.000019      0.000053     -0.016413
      3.17671      3.66815      1.55345        -0.000001      0.000132     -0.016491
      6.35343      3.66815      1.55345        -0.000098     -0.000046     -0.016310
      0.00000      9.17038      1.55345        -0.000115     -0.000065     -0.016491
      4.76507      6.41927      1.55345        -0.000027      0.000056     -0.016331
      7.94178     -4.58519      1.55345        -0.000055     -0.000010     -0.016413
      3.17671     -1.83408      1.55345        -0.000068     -0.000126     -0.016563
      6.35343     -1.83408      1.55345         0.000041     -0.000024     -0.016184
      1.57672      0.92376      9.07806         0.206629     -0.119298      0.194099
      4.76507      0.91704      9.09287        -0.017282     -0.003883      0.018308
      7.94178      0.91704      9.09287         0.001101     -0.001466     -0.000982
      1.58836      6.41927      9.09287        -0.004293      0.000769     -0.002424
      0.00000      3.66815      9.09287        -0.009200      0.011370      0.018727
      3.17671      3.66815      9.09287         0.003112      0.002474      0.018179
      6.35343      3.66815      9.09287        -0.002813      0.003333     -0.002424
      0.00000      9.17038      9.09287        -0.000586     -0.003932      0.018179
      4.76507      6.41927      9.09287         0.001820     -0.000221     -0.000982
      7.94178     -4.58519      9.09287        -0.014447      0.002283      0.018727
      3.17671     -1.83408      9.09287        -0.005279      0.016908      0.018308
      6.35343     -1.83408      9.09287        -0.001087      0.000627     -0.002384
      0.00000      1.83408      3.03096         0.001136     -0.000656     -0.000126
      3.17671      1.83408      3.03096         0.000187      0.001148     -0.000002
      6.35343      1.83408      3.03096        -0.000849     -0.000495      0.000316
      0.00000      7.33630      3.03096         0.000874     -0.000249      0.000555
      7.94178     -0.91704      3.03096        -0.000282      0.001019      0.000432
      1.58836      4.58519      3.03096        -0.000354     -0.000455     -0.000049
      4.76507      4.58519      3.03096         0.000653     -0.000633      0.000555
      7.94178      4.58519      3.03096         0.000217      0.000535     -0.000049
      3.17671      7.33630      3.03096         0.000004      0.000983      0.000316
      6.35343     -3.66815      3.03096        -0.001023     -0.000265      0.000432
      1.58836     -0.91704      3.03096        -0.000900     -0.000736     -0.000002
      4.76507     -0.91704      3.03096         0.000877     -0.000506      0.000048
 -----------------------------------------------------------------------------------
    total drift:                                0.000323     -0.000228     -0.004385
```

## Frequencies at the wave vectors that the supercell holds, in THz

(−0.333, 0.167, 0.000): 3.03 3.07 4.35 4.48 6.20 6.28 7.24 7.38 8.21 8.38 9.56 9.56 10.76 10.78 11.34 11.44 12.29 12.43

(0.500, 0.500, 0.000): 4.53 4.83 5.06 5.18 7.38 7.52 7.98 8.09 8.73 8.99 9.59 9.63 10.29 10.35 10.38 10.40 12.55 12.62

(0.333, 0.333, 0.000): 4.99 4.99 6.74 6.74 7.50 7.62 8.44 8.44 8.76 8.76 8.93 9.09 9.30 9.30 10.86 10.91 12.11 12.11
